# Searches of neighbouring compositions: HfMo3F22

DFT here is VASP in r²SCAN+rVV10. “The potential” is a learned interatomic potential.

MoF4, as DFT relaxed it:
P212121; a 4.968, b 5.591, c 9.288, α 90.0, β 90.0, γ 90.0
Mo 4a 0.312 0.395 0.127
F 4a 0.348 0.855 0.493
F 4a 0.482 0.615 0.749
F 4a 0.310 0.371 0.505
F 4a 0.508 0.631 0.257
Mo has 6 F at 1.84–2.04 Å.

The relaxation of MoF4 on the coarser k-mesh, printed by the script:
step   energy/eV  volume/Å³  force/(eV/Å)  pressure/GPa  cycles
   1  -204.58519    253.349        1.0617         3.628      20
   2  -204.58752    258.449        1.0614          2.71      14
   3   -204.8122    258.126        0.6379         1.356      14
   4  -204.84198    260.471        0.2881        -0.664      14
   5  -204.88326    257.997        0.0743         0.213      14
   6  -204.88817    258.352        0.0545         0.192      12
   7  -204.89173    257.978        0.0176         0.038      13

VASP's OSZICAR for MoF4, on the final 5×4×3 k-mesh:
       N       E                     dE             d eps       ncg     rms          rms(c)
DAV:   1     0.309633067269E+04    0.30963E+04   -0.10158E+05  8184   0.191E+03
DAV:   2     0.156954584257E+03   -0.29394E+04   -0.26955E+04  8796   0.120E+03
DAV:   3    -0.291562841354E+03   -0.44852E+03   -0.43906E+03 12840   0.401E+02
DAV:   4    -0.309848295452E+03   -0.18285E+02   -0.17526E+02 12656   0.972E+01
DAV:   5    -0.310638569100E+03   -0.79027E+00   -0.75054E+00 12816   0.159E+01
DAV:   6    -0.310692415486E+03   -0.53846E-01   -0.52448E-01 12808   0.365E+00    0.306E+01
DAV:   7    -0.212687316634E+03    0.98005E+02   -0.15456E+01 11104   0.429E+01    0.193E+01
DAV:   8    -0.204185400686E+03    0.85019E+01   -0.44229E+01 14072   0.483E+01    0.113E+01
DAV:   9    -0.204762692798E+03   -0.57729E+00   -0.38666E+00 11824   0.145E+01    0.977E+00
DAV:  10    -0.205066373699E+03   -0.30368E+00   -0.78332E-01 13392   0.584E+00    0.754E+00
DAV:  11    -0.204857794574E+03    0.20858E+00   -0.13341E+00 12304   0.129E+01    0.230E+00
DAV:  12    -0.204893175174E+03   -0.35381E-01   -0.12941E-01 11512   0.307E+00    0.679E-01
DAV:  13    -0.204891129122E+03    0.20461E-02   -0.17170E-02 12152   0.103E+00    0.378E-01
DAV:  14    -0.204891397902E+03   -0.26878E-03   -0.21532E-03 12200   0.502E-01    0.206E-01
DAV:  15    -0.204891941966E+03   -0.54406E-03   -0.18338E-03 11752   0.329E-01    0.125E-01
DAV:  16    -0.204891841121E+03    0.10085E-03   -0.49100E-04 12328   0.213E-01    0.472E-02
DAV:  17    -0.204891844127E+03   -0.30062E-05   -0.15741E-04 12016   0.103E-01    0.287E-02
DAV:  18    -0.204891836744E+03    0.73828E-05   -0.50384E-06  5712   0.317E-02    0.197E-02
DAV:  19    -0.204891834054E+03    0.26904E-05   -0.57282E-06  5040   0.137E-02
   1 F= -.20489183E+03 E0= -.20489183E+03  d E =-.848694E-53  mag=     8.0000

HfMoF7, as DFT relaxed it:
C2/c; a 16.340, b 5.488, c 5.323, α 90.0, β 104.7, γ 90.0
Hf 4e 0.000 0.212 0.750
Mo 4c 0.750 0.250 0.500
F 8f 0.564 0.574 0.473
F 4b 0.000 0.500 0.000
F 8f 0.624 0.165 0.375
F 8f 0.726 0.578 0.314
Hf has 8 F at 2.06–2.15 Å; Mo has 6 F at 2.04–2.05 Å.

The relaxation of HfMoF7 on the coarser k-mesh, printed by the script:
step   energy/eV  volume/Å³  force/(eV/Å)  pressure/GPa  cycles
   1  -249.75017    233.521        0.2063         0.625      21
   2  -249.76063    228.869        0.1918         1.908      13
   3  -249.78232    230.717         0.047        -0.169      25
   4  -249.78352    230.895        0.0136         0.128      11

VASP's OSZICAR for HfMoF7, on the final 5×5×3 k-mesh:
       N       E                     dE             d eps       ncg     rms          rms(c)
DAV:   1     0.267213051654E+04    0.26721E+04   -0.90601E+04 15072   0.187E+03
DAV:   2     0.649435977607E+02   -0.26072E+04   -0.23866E+04 19396   0.113E+03
DAV:   3    -0.314731767457E+03   -0.37968E+03   -0.37239E+03 24272   0.374E+02
DAV:   4    -0.328885927244E+03   -0.14154E+02   -0.13760E+02 24224   0.907E+01
DAV:   5    -0.329442685896E+03   -0.55676E+00   -0.53822E+00 24288   0.137E+01
DAV:   6    -0.329484675040E+03   -0.41989E-01   -0.40907E-01 24280   0.320E+00    0.663E+01
DAV:   7    -0.255559096168E+03    0.73926E+02   -0.12483E+01 21064   0.311E+01    0.519E+01
DAV:   8    -0.253344183162E+03    0.22149E+01   -0.94803E+01 24760   0.708E+01    0.290E+01
DAV:   9    -0.253177779701E+03    0.16640E+00   -0.55879E+00 22956   0.151E+01    0.416E+01
DAV:  10    -0.250146913234E+03    0.30309E+01   -0.66858E+00 24016   0.196E+01    0.643E+01
DAV:  11    -0.249775614260E+03    0.37130E+00   -0.43330E+00 22848   0.186E+01    0.834E+00
DAV:  12    -0.249785353925E+03   -0.97397E-02   -0.20133E-01 22528   0.338E+00    0.712E+00
DAV:  13    -0.249780938976E+03    0.44149E-02   -0.12456E-01 22120   0.242E+00    0.502E+00
DAV:  14    -0.249783753839E+03   -0.28149E-02   -0.80671E-03 24096   0.617E-01    0.406E+00
DAV:  15    -0.249783056498E+03    0.69734E-03   -0.41558E-03 23672   0.431E-01    0.585E-01
DAV:  16    -0.249783718967E+03   -0.66247E-03   -0.10849E-03 22432   0.219E-01    0.395E-01
DAV:  17    -0.249783666561E+03    0.52407E-04   -0.17270E-04 24168   0.132E-01    0.244E-01
DAV:  18    -0.249783636132E+03    0.30429E-04   -0.82511E-05 22632   0.872E-02    0.103E-01
DAV:  19    -0.249783615476E+03    0.20656E-04   -0.19441E-05 15688   0.460E-02    0.384E-02
DAV:  20    -0.249783611357E+03    0.41182E-05   -0.18862E-05 12328   0.277E-02
   1 F= -.24978361E+03 E0= -.24978361E+03  d E =-.385475E-31  mag=     6.0000

HfMoF9, as DFT relaxed it:
P-1; a 5.242, b 10.949, c 11.057, α 104.9, β 90.5, γ 90.9
Hf 2i 0.253 0.606 0.495
Hf 2i 0.751 0.895 0.501
Mo 2i 0.496 0.839 0.818
Mo 2i 0.458 0.677 0.177
F 2i 0.661 0.729 0.063
F 2i 0.286 0.557 0.056
F 2i 0.272 0.798 0.929
F 2i 0.711 0.934 0.940
F 2i 0.742 0.880 0.685
F 2i 0.931 0.564 0.592
F 2i 0.039 0.953 0.393
F 2i 0.713 0.585 0.220
F 2i 0.557 0.722 0.495
F 2i 0.383 0.943 0.553
F 2i 0.682 0.696 0.792
F 2i 0.022 0.756 0.484
F 2i 0.319 0.971 0.793
F 2i 0.267 0.732 0.676
F 2i 0.629 0.820 0.319
F 2i 0.554 0.488 0.397
F 2i 0.214 0.795 0.192
F 2i 0.251 0.615 0.308
Hf has 8 F at 2.03–2.17 Å; Mo has 6 F at 1.81–2.09 Å.

The relaxation of HfMoF9 on the coarser k-mesh, printed by the script:
step   energy/eV  volume/Å³  force/(eV/Å)  pressure/GPa  cycles
   1  -544.42152    621.771        0.5185         1.135      24
   2   -544.4311    610.368        0.5252         1.731       5
   3  -544.49009    611.918        0.0505        -0.085      18
   4  -544.48548    612.442        0.0587        -0.144      14
   5  -544.49219    611.975        0.0178          0.13      12
   6  -544.48832     614.64        0.0432        -0.115      14
   7  -544.49252    613.135        0.0081        -0.042      12

VASP's OSZICAR for HfMoF9, on the final 5×2×2 k-mesh:
       N       E                     dE             d eps       ncg     rms          rms(c)
DAV:   1     0.632875355734E+04    0.63288E+04   -0.21196E+05 11200   0.187E+03
DAV:   2     0.244309739955E+03   -0.60844E+04   -0.55796E+04 14744   0.116E+03
DAV:   3    -0.714516227007E+03   -0.95883E+03   -0.94571E+03 17664   0.385E+02
DAV:   4    -0.750418818932E+03   -0.35903E+02   -0.35211E+02 17632   0.101E+02
DAV:   5    -0.751716212442E+03   -0.12974E+01   -0.12661E+01 17648   0.147E+01
DAV:   6    -0.751815819022E+03   -0.99607E-01   -0.97575E-01 17664   0.369E+00    0.966E+01
DAV:   7    -0.563304913279E+03    0.18851E+03   -0.27115E+01 17720   0.363E+01    0.761E+01
DAV:   8    -0.559465057430E+03    0.38399E+01   -0.21383E+02 19456   0.783E+01    0.523E+01
DAV:   9    -0.553787605680E+03    0.56775E+01   -0.25790E+01 17432   0.226E+01    0.634E+01
DAV:  10    -0.545242480685E+03    0.85451E+01   -0.30261E+01 18880   0.317E+01    0.931E+01
DAV:  11    -0.546269907591E+03   -0.10274E+01   -0.17598E+01 15872   0.241E+01    0.314E+01
DAV:  12    -0.544530942140E+03    0.17390E+01   -0.30105E+00 17552   0.109E+01    0.156E+01
DAV:  13    -0.544510623420E+03    0.20319E-01   -0.34496E-01 17312   0.243E+00    0.109E+01
DAV:  14    -0.544488345300E+03    0.22278E-01   -0.90763E-02 17120   0.175E+00    0.457E+00
DAV:  15    -0.544493132090E+03   -0.47868E-02   -0.17739E-02 16808   0.715E-01    0.293E+00
DAV:  16    -0.544492362591E+03    0.76950E-03   -0.13616E-02 17176   0.594E-01    0.716E-01
DAV:  17    -0.544492245827E+03    0.11676E-03   -0.19274E-03 18408   0.232E-01    0.260E-01
DAV:  18    -0.544492227640E+03    0.18187E-04   -0.27356E-04 17496   0.115E-01    0.231E-01
DAV:  19    -0.544492107286E+03    0.12035E-03   -0.30633E-04 16872   0.117E-01    0.948E-02
DAV:  20    -0.544492069597E+03    0.37689E-04   -0.81425E-05 12512   0.613E-02    0.291E-02
DAV:  21    -0.544492044859E+03    0.24738E-04   -0.71712E-05 11384   0.480E-02    0.865E-02
DAV:  22    -0.544492045617E+03   -0.75812E-06   -0.37203E-05  8260   0.442E-02
   1 F= -.54449205E+03 E0= -.54449205E+03  d E =-.373964E-14  mag=     4.0000

HfMo3F20, as DFT relaxed it:
P1; a 6.511, b 7.778, c 14.866, α 102.5, β 95.3, γ 101.3
Hf 0.224 0.413 0.509
Hf 0.772 0.587 0.490
Mo 0.927 0.943 0.331
Mo 0.069 0.058 0.668
Mo 0.233 0.786 0.020
Mo 0.368 0.418 0.260
Mo 0.629 0.583 0.739
Mo 0.765 0.216 0.979
F 0.891 0.359 0.464
F 0.509 0.350 0.498
F 0.360 0.540 0.645
F 0.134 0.141 0.433
F 0.105 0.641 0.536
F 0.487 0.651 0.502
F 0.258 0.864 0.914
F 0.210 0.711 0.129
F 0.044 0.205 0.987
F 0.954 0.797 0.012
F 0.832 0.450 0.046
F 0.696 0.980 0.911
F 0.642 0.812 0.728
F 0.171 0.878 0.308
F 0.225 0.232 0.768
F 0.119 0.380 0.182
F 0.275 0.008 0.599
F 0.418 0.661 0.298
F 0.475 0.594 0.837
F 0.916 0.119 0.268
F 0.909 0.739 0.403
F 0.793 0.566 0.627
F 0.862 0.860 0.567
F 0.636 0.461 0.354
F 0.203 0.435 0.373
F 0.087 0.262 0.596
F 0.788 0.291 0.871
F 0.740 0.137 0.085
F 0.513 0.779 0.034
F 0.485 0.223 0.965
F 0.302 0.022 0.088
F 0.165 0.551 0.954
F 0.825 0.122 0.692
F 0.354 0.189 0.271
F 0.877 0.622 0.817
F 0.771 0.768 0.232
F 0.578 0.340 0.702
F 0.721 0.992 0.401
F 0.080 0.882 0.732
F 0.521 0.407 0.162
Hf has 8 F at 2.02–2.29 Å; Mo has 6 F at 1.80–2.09 Å.

The relaxation of HfMo3F20 on the coarser k-mesh, printed by the script:
step   energy/eV  volume/Å³  force/(eV/Å)  pressure/GPa  cycles
   1  -509.83911    728.127        0.5439         1.764      25
   2  -509.84433    713.654        0.5665         2.168      14
   3  -509.93644    714.674        0.1102        -0.113      14
   4  -509.93385    714.737        0.0877        -0.189      14
   5  -509.94734    713.363        0.0353         0.097      14

VASP's OSZICAR for HfMo3F20, on the final 4×3×2 k-mesh:
       N       E                     dE             d eps       ncg     rms          rms(c)
DAV:   1     0.690433126994E+04    0.69043E+04   -0.22829E+05 14168   0.186E+03
DAV:   2     0.383350671782E+03   -0.65210E+04   -0.59663E+04 18248   0.117E+03
DAV:   3    -0.712002112683E+03   -0.10954E+04   -0.10800E+04 22464   0.388E+02
DAV:   4    -0.754740256422E+03   -0.42738E+02   -0.41843E+02 22352   0.106E+02
DAV:   5    -0.756222115031E+03   -0.14819E+01   -0.14468E+01 22400   0.157E+01
DAV:   6    -0.756326531589E+03   -0.10442E+00   -0.10272E+00 22400   0.380E+00    0.802E+01
DAV:   7    -0.531638550590E+03    0.22469E+03   -0.34856E+01 22144   0.428E+01    0.599E+01
DAV:   8    -0.515608547344E+03    0.16030E+02   -0.16051E+02 25408   0.674E+01    0.446E+01
DAV:   9    -0.512878726288E+03    0.27298E+01   -0.22573E+01 21352   0.201E+01    0.449E+01
DAV:  10    -0.516200419007E+03   -0.33217E+01   -0.14132E+00 23632   0.715E+00    0.422E+01
DAV:  11    -0.510998753745E+03    0.52017E+01   -0.28653E+01 23264   0.391E+01    0.157E+01
DAV:  12    -0.510115919695E+03    0.88283E+00   -0.33073E+00 21416   0.112E+01    0.597E+00
DAV:  13    -0.510045839859E+03    0.70080E-01   -0.15026E-01 21576   0.180E+00    0.532E+00
DAV:  14    -0.509990292410E+03    0.55547E-01   -0.52093E-02 22936   0.127E+00    0.244E+00
DAV:  15    -0.509948603375E+03    0.41689E-01   -0.97823E-02 23736   0.197E+00    0.516E-01
DAV:  16    -0.509951350025E+03   -0.27466E-02   -0.19970E-02 21784   0.600E-01    0.550E-01
DAV:  17    -0.509952026947E+03   -0.67692E-03   -0.91542E-04 21576   0.136E-01    0.342E-01
DAV:  18    -0.509951757818E+03    0.26913E-03   -0.36342E-04 21104   0.124E-01    0.194E-01
DAV:  19    -0.509951531758E+03    0.22606E-03   -0.38697E-04 22192   0.143E-01    0.114E-01
DAV:  20    -0.509951465678E+03    0.66080E-04   -0.17243E-04 17240   0.736E-02    0.953E-02
DAV:  21    -0.509951421743E+03    0.43936E-04   -0.31762E-05 12200   0.637E-02    0.358E-02
DAV:  22    -0.509951374540E+03    0.47203E-04   -0.27544E-05 10080   0.510E-02    0.142E-02
DAV:  23    -0.509951328210E+03    0.46329E-04   -0.40718E-05 12832   0.818E-02    0.529E-02
DAV:  24    -0.509951327591E+03    0.61895E-06   -0.11804E-04 14792   0.448E-02
   1 F= -.50995133E+03 E0= -.50995133E+03  d E =-.323140E-17  mag=     4.0002

HfF4, as DFT relaxed it:
P21/c; a 5.517, b 5.539, c 7.885, α 90.0, β 106.6, γ 90.0
Hf 4e 0.788 0.330 0.329
F 4e 0.142 0.341 0.524
F 4e 0.001 0.537 0.206
F 4e 0.476 0.536 0.231
F 4e 0.681 0.247 0.548
Hf has 8 F at 2.02–2.17 Å.

The relaxation of HfF4 on the coarser k-mesh, printed by the script:
step   energy/eV  volume/Å³  force/(eV/Å)  pressure/GPa  cycles
   1  -317.74361      236.2        0.0603        -2.578      10
   2  -317.78345    231.146        0.0228         0.035      10
   3  -317.78389    230.843        0.0048        -0.024      11

VASP's OSZICAR for HfF4, on the final 5×4×3 k-mesh:
       N       E                     dE             d eps       ncg     rms          rms(c)
DAV:   1    -0.317996614694E+03   -0.31800E+03   -0.67439E+00  6606   0.145E+01    0.752E+01
DAV:   2    -0.317800532217E+03    0.19608E+00   -0.50945E-01  7560   0.598E+00    0.498E+01
DAV:   3    -0.317795155669E+03    0.53765E-02   -0.18087E-01  7320   0.185E+00    0.599E+00
DAV:   4    -0.317784492715E+03    0.10663E-01   -0.35782E-02  7440   0.144E+00    0.442E-01
DAV:   5    -0.317784290539E+03    0.20218E-03   -0.33073E-03  7600   0.382E-01    0.761E-01
DAV:   6    -0.317784251450E+03    0.39089E-04   -0.15453E-04  7712   0.999E-02    0.260E-01
DAV:   7    -0.317784228061E+03    0.23389E-04   -0.39529E-06  4080   0.204E-02    0.195E-01
DAV:   8    -0.317784234131E+03   -0.60701E-05   -0.17905E-06  3240   0.140E-02    0.101E-01
DAV:   9    -0.317784230171E+03    0.39607E-05   -0.56732E-07  3200   0.764E-03
   1 F= -.31778423E+03 E0= -.31778423E+03  d E =-.111343E-37

MoF3, as DFT relaxed it:
R-3c; a 5.036, b 5.036, c 14.522, α 90.0, β 90.0, γ 120.0
Mo 6b 0.667 0.333 0.333
F 18e 0.659 0.659 0.250
Mo has 6 F at 2.05 Å.

The relaxation of MoF3 on the coarser k-mesh, printed by the script:
step  energy/eV  volume/Å³  force/(eV/Å)  pressure/GPa  cycles
   1   -90.7642    110.157        0.5207         6.727      19
   2  -90.80536    107.968         0.506         6.811      13
   3  -90.93041    102.453        0.1881         4.089      14
   4  -90.96401    107.351        0.0168         0.022      24
   5  -90.96728    106.333        0.0103        -0.108      13

VASP's OSZICAR for MoF3, on the final 6×6×5 k-mesh:
       N       E                     dE             d eps       ncg     rms          rms(c)
DAV:   1     0.121756785731E+04    0.12176E+04   -0.41867E+04 10872   0.179E+03
DAV:   2     0.414204859998E+02   -0.11761E+04   -0.10743E+04 11576   0.108E+03
DAV:   3    -0.125080333185E+03   -0.16650E+03   -0.16216E+03 17512   0.354E+02
DAV:   4    -0.131484422228E+03   -0.64041E+01   -0.60893E+01 17064   0.818E+01
DAV:   5    -0.131718763935E+03   -0.23434E+00   -0.22837E+00 16888   0.128E+01
DAV:   6    -0.131729831498E+03   -0.11068E-01   -0.11021E-01 17288   0.232E+00    0.180E+01
DAV:   7    -0.928046179285E+02    0.38925E+02   -0.82160E+00 13328   0.369E+01    0.116E+01
DAV:   8    -0.907605047091E+02    0.20441E+01   -0.18555E+01 17712   0.437E+01    0.706E+00
DAV:   9    -0.909113709843E+02   -0.15087E+00   -0.12432E+00 15800   0.116E+01    0.584E+00
DAV:  10    -0.909260518966E+02   -0.14681E-01   -0.23033E-01 16712   0.526E+00    0.310E+00
DAV:  11    -0.909586396061E+02   -0.32588E-01   -0.14900E-01 15912   0.563E+00    0.915E-01
DAV:  12    -0.909683140815E+02   -0.96745E-02   -0.12846E-02 16552   0.102E+00    0.319E-01
DAV:  13    -0.909688280997E+02   -0.51402E-03   -0.45042E-03 17056   0.688E-01    0.167E-01
DAV:  14    -0.909690549972E+02   -0.22690E-03   -0.21183E-04 16728   0.190E-01    0.713E-02
DAV:  15    -0.909690332630E+02    0.21734E-04   -0.98616E-05 16632   0.121E-01    0.271E-02
DAV:  16    -0.909690118737E+02    0.21389E-04   -0.64643E-05 16304   0.956E-02    0.152E-02
DAV:  17    -0.909690103752E+02    0.14985E-05   -0.28404E-06  8120   0.230E-02
   1 F= -.90969010E+02 E0= -.90969010E+02  d E =-.130139E-33  mag=     5.9999

MoF5, as DFT relaxed it:
C2/m; a 9.349, b 14.075, c 4.918, α 90.0, β 98.9, γ 90.0
Mo 4g 0.500 0.293 0.000
Mo 4i 0.739 0.000 0.257
F 4i 0.871 0.000 0.571
F 4i 0.658 0.000 0.897
F 8j 0.625 0.905 0.362
F 8j 0.873 0.898 0.132
F 8j 0.613 0.312 0.331
F 8j 0.382 0.203 0.124
Mo has 6 F at 1.82–2.06 Å.

The relaxation of MoF5 on the coarser k-mesh, printed by the script:
step   energy/eV  volume/Å³  force/(eV/Å)  pressure/GPa  cycles
   1  -227.42197    336.097        0.3193        -0.083      20
   2  -227.44025    329.417        0.3226         0.315      13
   3  -227.47198    322.533        0.1591         0.342      12
   4  -227.47946    319.037        0.0539          0.14      13
   5  -227.47998    319.699        0.0234         -0.03      12

VASP's OSZICAR for MoF5, on the final 5×3×3 k-mesh:
       N       E                     dE             d eps       ncg     rms          rms(c)
DAV:   1     0.358981104991E+04    0.35898E+04   -0.11738E+05  8424   0.187E+03
DAV:   2     0.198421373270E+03   -0.33914E+04   -0.30841E+04  9440   0.118E+03
DAV:   3    -0.336526253115E+03   -0.53495E+03   -0.52592E+03 13328   0.398E+02
DAV:   4    -0.356676301544E+03   -0.20150E+02   -0.19701E+02 13144   0.970E+01
DAV:   5    -0.357384410778E+03   -0.70811E+00   -0.68858E+00 13312   0.149E+01
DAV:   6    -0.357424710979E+03   -0.40300E-01   -0.39748E-01 13304   0.329E+00    0.375E+01
DAV:   7    -0.238379779833E+03    0.11904E+03   -0.17014E+01 12816   0.452E+01    0.222E+01
DAV:   8    -0.228032334554E+03    0.10347E+02   -0.60168E+01 15320   0.583E+01    0.156E+01
DAV:   9    -0.227446172780E+03    0.58616E+00   -0.75753E+00 12688   0.219E+01    0.118E+01
DAV:  10    -0.228079695935E+03   -0.63352E+00   -0.64323E-01 13728   0.735E+00    0.111E+01
DAV:  11    -0.227409657935E+03    0.67004E+00   -0.16649E+00 13840   0.138E+01    0.418E+00
DAV:  12    -0.227494605982E+03   -0.84948E-01   -0.60284E-01 12312   0.561E+00    0.161E+00
DAV:  13    -0.227477534898E+03    0.17071E-01   -0.92091E-02 12904   0.279E+00    0.431E-01
DAV:  14    -0.227479775914E+03   -0.22410E-02   -0.10425E-02 12352   0.672E-01    0.220E-01
DAV:  15    -0.227479690284E+03    0.85631E-04   -0.42281E-04 13152   0.218E-01    0.117E-01
DAV:  16    -0.227479723873E+03   -0.33589E-04   -0.15553E-04 12560   0.791E-02    0.916E-02
DAV:  17    -0.227479686439E+03    0.37434E-04   -0.26630E-04 12224   0.133E-01    0.120E-02
DAV:  18    -0.227479686521E+03   -0.82066E-07   -0.12497E-05  5680   0.371E-02
   1 F= -.22747969E+03 E0= -.22747969E+03  d E =-.957253E-12  mag=     4.0002

Hf, as DFT relaxed it:
P63/mmc; a 3.185, b 3.185, c 5.025, α 90.0, β 90.0, γ 120.0
Hf 2c 0.333 0.667 0.250
Hf has 12 neighbours at 3.11–3.18 Å.

The relaxation of Hf on the coarser k-mesh, printed by the script:
step  energy/eV  volume/Å³  force/(eV/Å)  pressure/GPa  cycles
   1  -95.00649     45.055             0        -2.381       9
   2  -95.01336     44.048             0         0.224      10
   3  -95.01344     44.135             0        -0.011       9

VASP's OSZICAR for Hf, on the final 12×12×7 k-mesh:
       N       E                     dE             d eps       ncg     rms          rms(c)
DAV:   1    -0.950224135248E+02   -0.95022E+02   -0.19608E+00  5088   0.658E+00    0.674E+01
DAV:   2    -0.950093417424E+02    0.13072E-01   -0.20248E-02  5928   0.749E-01    0.451E+01
DAV:   3    -0.950077900790E+02    0.15517E-02   -0.36360E-02  5160   0.914E-01    0.510E+00
DAV:   4    -0.950058542326E+02    0.19358E-02   -0.39501E-03  5728   0.302E-01    0.176E+00
DAV:   5    -0.950059063585E+02   -0.52126E-04   -0.29802E-05  5512   0.297E-02    0.350E-01
DAV:   6    -0.950059147360E+02   -0.83775E-05   -0.99710E-07  5240   0.588E-03    0.278E-02
DAV:   7    -0.950059135274E+02    0.12086E-05   -0.43517E-08  3240   0.134E-03    0.136E-03
DAV:   8    -0.950059129506E+02    0.57677E-06   -0.42901E-08  2888   0.132E-03
   1 F= -.95005913E+02 E0= -.95002767E+02  d E =-.629133E-02

F, as DFT relaxed it:
C2/c; a 4.897, b 3.249, c 6.453, α 90.0, β 90.3, γ 90.0
F 8f 0.250 0.153 0.403
.

The relaxation of F on the coarser k-mesh, printed by the script:
step  energy/eV  volume/Å³  force/(eV/Å)  pressure/GPa  cycles
   1  -11.46921     64.891        0.2517         -0.49       9
   2  -11.47731     63.601        0.2609        -0.461      11
   3  -11.50378     59.046        0.2627        -0.284       9
   4  -11.52455     53.929        0.2439         0.161       8
   5  -11.52904     50.352        0.1379         0.697       9
   6  -11.53163     51.703        0.0213        -0.103      10
   7  -11.53201     51.657        0.0273        -0.129      10
   8  -11.53315     51.138        0.0511         -0.13       9
   9  -11.53269      50.84        0.0151         0.061       9
  10  -11.53373     51.371        0.0323         0.077       9
  11  -11.53365     51.389         0.031         -0.13      10
  12   -11.5338     51.336        0.0029        -0.001      10

VASP's OSZICAR for F, on the final 12×12×5 k-mesh:
       N       E                     dE             d eps       ncg     rms          rms(c)
DAV:   1    -0.115342327150E+02   -0.11534E+02   -0.59377E-01 11144   0.128E+01    0.487E-01
DAV:   2    -0.115349976159E+02   -0.76490E-03   -0.16573E-02 15164   0.133E+00    0.302E-01
DAV:   3    -0.115353237617E+02   -0.32615E-03   -0.25876E-03 15984   0.683E-01    0.821E-02
DAV:   4    -0.115352667662E+02    0.56996E-04   -0.62250E-05 18148   0.126E-01    0.509E-02
DAV:   5    -0.115352441770E+02    0.22589E-04   -0.93667E-05 17328   0.165E-01    0.503E-03
DAV:   6    -0.115352453136E+02   -0.11365E-05   -0.10206E-06  9628   0.114E-02
   1 F= -.11535245E+02 E0= -.11535245E+02  d E =-.143531E-11

The lowest states of the two searches for HfMo3F21, in the potential:
group  atoms  Å³/atom  meV/atom
P1        50    15.46       0.0
P1        50    15.78       0.6
P1        50    15.48       0.6
P1        50    15.73       1.1
P1        50    15.61       1.2
P1        50    15.59       1.3
P1        50    15.15       4.2
P1        50    15.48       4.5
P1        50    15.22       5.1
P1        50    14.88       5.5
P1        50    15.18       5.7
P1        50    15.21       6.0

The lowest of them:
P1; a 6.540, b 9.692, c 13.292, α 74.0, β 86.7, γ 72.8
Hf 0.026 0.779 0.084
Hf 0.498 0.831 0.151
Mo 0.827 0.523 0.587
Mo 0.489 0.097 0.711
Mo 0.151 0.702 0.807
Mo 0.349 0.477 0.328
Mo 0.253 0.007 0.390
Mo 0.773 0.325 0.033
F 0.352 0.746 0.053
F 0.455 0.015 0.048
F 0.168 0.869 0.175
F 0.938 0.967 0.985
F 0.799 0.835 0.193
F 0.749 0.725 0.064
F 0.424 0.680 0.842
F 0.890 0.330 0.583
F 0.370 0.219 0.586
F 0.197 0.730 0.671
F 0.232 0.153 0.771
F 0.792 0.591 0.446
F 0.700 0.269 0.924
F 0.204 0.645 0.364
F 0.101 0.083 0.492
F 0.822 0.490 0.941
F 0.383 0.820 0.472
F 0.546 0.396 0.436
F 0.565 0.249 0.738
F 0.085 0.898 0.803
F 0.111 0.511 0.577
F 0.546 0.534 0.604
F 0.212 0.501 0.839
F 0.419 0.944 0.680
F 0.023 0.946 0.363
F 0.492 0.432 0.036
F 0.165 0.373 0.393
F 0.531 0.614 0.250
F 0.051 0.222 0.025
F 0.480 0.074 0.415
F 0.748 0.039 0.653
F 0.091 0.675 0.958
F 0.865 0.459 0.730
F 0.770 0.715 0.595
F 0.871 0.723 0.791
F 0.596 0.972 0.837
F 0.179 0.163 0.273
F 0.728 0.163 0.128
F 0.139 0.575 0.198
F 0.482 0.358 0.247
F 0.839 0.393 0.138
F 0.441 0.909 0.279
Hf has 7 F at 1.88–2.14 Å; Mo has 6 F at 1.78–2.12 Å.

The lowest states of the two searches for HfMo3F20, in the potential:
group  atoms  Å³/atom  meV/atom
P-1       48    15.17       0.0
Cm        48    13.29       0.3
P1        48    15.58       1.0
P-1       48    13.79       5.3
P1        48    14.72       7.6
P1        48    15.36       7.7
Pm        24    13.59       8.3
P-1       24    13.60       8.3
Cm        48    13.38       9.5
P1        24    14.43       9.6
P-1       48    13.84      10.8
P1        48    13.96      11.5

The lowest of them:
P1; a 6.532, b 7.845, c 15.017, α 102.5, β 95.1, γ 101.8
Hf 0.223 0.412 0.508
Hf 0.773 0.588 0.491
Mo 0.931 0.940 0.333
Mo 0.065 0.060 0.666
Mo 0.230 0.787 0.021
Mo 0.370 0.419 0.262
Mo 0.626 0.582 0.738
Mo 0.767 0.216 0.978
F 0.890 0.362 0.463
F 0.508 0.351 0.498
F 0.361 0.533 0.643
F 0.132 0.141 0.432
F 0.106 0.638 0.536
F 0.488 0.649 0.502
F 0.255 0.865 0.916
F 0.207 0.713 0.127
F 0.044 0.208 0.988
F 0.954 0.795 0.012
F 0.832 0.447 0.045
F 0.699 0.984 0.911
F 0.636 0.807 0.727
F 0.176 0.882 0.311
F 0.222 0.236 0.762
F 0.124 0.379 0.184
F 0.270 0.012 0.599
F 0.413 0.658 0.298
F 0.472 0.591 0.833
F 0.923 0.108 0.267
F 0.914 0.741 0.406
F 0.789 0.568 0.626
F 0.864 0.859 0.567
F 0.635 0.467 0.356
F 0.207 0.432 0.373
F 0.081 0.259 0.593
F 0.792 0.290 0.872
F 0.742 0.137 0.083
F 0.508 0.782 0.034
F 0.490 0.220 0.965
F 0.298 0.019 0.088
F 0.165 0.556 0.955
F 0.820 0.118 0.689
F 0.360 0.193 0.272
F 0.872 0.623 0.815
F 0.774 0.764 0.237
F 0.584 0.342 0.701
F 0.726 0.989 0.400
F 0.073 0.891 0.732
F 0.524 0.409 0.166
Hf has 8 F at 2.02–2.29 Å; Mo has 6 F at 1.79–2.08 Å.

The lowest of them:
P1; a 8.188, b 9.691, c 10.077, α 106.7, β 113.0, γ 93.9
Hf 0.384 0.403 0.667
Hf 0.908 0.762 0.345
Mo 0.042 0.111 0.711
Mo 0.606 0.817 0.950
Mo 0.250 0.054 0.301
Mo 0.960 0.598 0.679
Mo 0.686 0.349 0.062
Mo 0.332 0.568 0.332
F 0.588 0.341 0.644
F 0.974 0.648 0.498
F 0.058 0.092 0.162
F 0.032 0.283 0.839
F 0.649 0.995 0.099
F 0.340 0.602 0.166
F 0.952 0.564 0.845
F 0.642 0.171 0.913
F 0.260 0.882 0.172
F 0.806 0.846 0.921
F 0.867 0.005 0.731
F 0.534 0.488 0.370
F 0.838 0.292 0.216
F 0.757 0.677 0.641
F 0.390 0.030 0.478
F 0.049 0.935 0.324
F 0.544 0.615 0.788
F 0.436 0.747 0.475
F 0.054 0.918 0.565
F 0.704 0.825 0.368
F 0.238 0.247 0.447
F 0.441 0.729 0.993
F 0.243 0.230 0.688
F 0.169 0.397 0.223
F 0.511 0.418 0.894
F 0.187 0.506 0.714
F 0.454 0.874 0.796
F 0.105 0.659 0.297
F 0.234 0.073 0.851
F 0.851 0.437 0.019
F 0.318 0.518 0.514
F 0.123 0.768 0.788
F 0.903 0.135 0.533
F 0.425 0.160 0.281
F 0.747 0.551 0.224
F 0.855 0.418 0.537
F 0.781 0.748 0.118
F 0.486 0.319 0.091
Hf has 7 F at 1.89–2.10 Å; Mo has 6 F at 1.79–2.07 Å.

The lowest states of the two searches for HfMo2F15, in the potential:
group  atoms  Å³/atom  meV/atom
P1        36    15.14       0.0
P1        36    14.71       0.3
P1        36    15.09       0.9
P1        36    15.13       1.8
P1        36    15.01       2.2
P1        36    15.16       2.6
P1        36    15.25       2.9
P1        36    14.72       3.5
Ima2      36    14.96       3.7
P1        36    14.72       3.8
P1        36    14.91       4.0
P1        36    15.87       5.7

The lowest of them:
P1; a 5.874, b 8.119, c 12.310, α 108.5, β 101.0, γ 90.1
Hf 0.909 0.837 0.832
Hf 0.418 0.074 0.848
Mo 0.204 0.539 0.016
Mo 0.251 0.381 0.536
Mo 0.656 0.819 0.414
Mo 0.802 0.106 0.145
F 0.224 0.957 0.938
F 0.113 0.939 0.742
F 0.189 0.756 0.116
F 0.187 0.151 0.509
F 0.965 0.822 0.469
F 0.286 0.335 0.385
F 0.943 0.400 0.491
F 0.350 0.466 0.135
F 0.309 0.612 0.559
F 0.457 0.583 0.964
F 0.991 0.027 0.251
F 0.036 0.633 0.885
F 0.615 0.903 0.564
F 0.834 0.666 0.683
F 0.345 0.814 0.359
F 0.218 0.440 0.687
F 0.782 0.080 0.851
F 0.619 0.597 0.412
F 0.911 0.459 0.004
F 0.707 0.740 0.265
F 0.556 0.353 0.580
F 0.683 0.041 0.411
F 0.229 0.288 0.907
F 0.545 0.981 0.141
F 0.540 0.826 0.809
F 0.029 0.201 0.099
F 0.584 0.184 0.021
F 0.835 0.896 0.002
F 0.763 0.307 0.258
F 0.430 0.164 0.726
Hf has 7 F at 1.88–2.14 Å; Mo has 6 F at 1.80–2.08 Å.

The lowest states of the two searches for HfMo2F14, in the potential:
group  atoms  Å³/atom  meV/atom
P-1       34    14.67       0.0
P1        34    13.10       7.1
P1        34    13.21       7.1
P1        34    14.03       9.1
P1        34    13.76       9.3
P-1       34    14.35       9.6
P-1       34    14.74       9.6
P-1       34    14.83      10.0
P1        34    14.40      11.1
Cm        17    13.41      18.6
Cm        17    13.43      18.6
P1        34    14.70      20.6

The lowest of them:
P-1; a 6.491, b 7.898, c 10.673, α 69.8, β 86.0, γ 76.4
Hf 2i 0.721 0.592 0.496
Mo 2i 0.019 0.678 0.146
Mo 2i 0.457 0.100 0.262
F 2i 0.994 0.562 0.804
F 2i 0.983 0.096 0.849
F 2i 0.188 0.251 0.982
F 2i 0.223 0.688 0.019
F 2i 0.228 0.582 0.305
F 2i 0.666 0.783 0.595
F 2i 0.978 0.364 0.488
F 2i 0.418 0.560 0.580
F 2i 0.190 0.323 0.702
F 2i 0.561 0.661 0.847
F 2i 0.810 0.923 0.738
F 2i 0.708 0.072 0.339
F 2i 0.557 0.007 0.130
F 2i 0.496 0.827 0.385
Hf has 8 F at 2.06–2.17 Å; Mo has 6 F at 1.79–2.07 Å.

The lowest states of the two searches for HfMoF9, in the potential:
group  atoms  Å³/atom  meV/atom
P-1       44    14.13       0.0
P1        44    13.94       0.1
P1        44    13.94       0.1
P-1       44    14.23       0.5
P-1       44    14.23       1.0
P-1       44    14.18       1.4
P-1       44    14.39       1.7
P1        44    13.99       6.7
P1        44    14.06       6.8
P1        44    14.06      10.0
P-1       22    13.55      11.9
P-1       22    13.87      15.0

The lowest of them:
P-1; a 5.267, b 10.960, c 11.138, α 104.7, β 90.3, γ 91.0
Hf 2i 0.254 0.606 0.497
Hf 2i 0.751 0.895 0.502
Mo 2i 0.495 0.838 0.816
Mo 2i 0.461 0.679 0.180
F 2i 0.658 0.730 0.067
F 2i 0.293 0.558 0.062
F 2i 0.276 0.797 0.927
F 2i 0.706 0.933 0.936
F 2i 0.735 0.881 0.685
F 2i 0.933 0.561 0.593
F 2i 0.039 0.953 0.395
F 2i 0.711 0.586 0.222
F 2i 0.555 0.724 0.497
F 2i 0.383 0.943 0.553
F 2i 0.682 0.698 0.789
F 2i 0.019 0.757 0.488
F 2i 0.316 0.968 0.791
F 2i 0.270 0.731 0.676
F 2i 0.633 0.819 0.321
F 2i 0.554 0.489 0.399
F 2i 0.223 0.797 0.196
F 2i 0.254 0.620 0.312
Hf has 8 F at 2.03–2.17 Å; Mo has 6 F at 1.80–2.09 Å.

The lowest states of the two searches for HfMoF8, in the potential:
group  atoms  Å³/atom  meV/atom
P21       20    13.49       0.0
P-1       20    11.64       1.7
P-1       20    11.64       1.7
P21       20    13.71       2.1
Cc        20    13.03       5.7
Cc        20    13.04       5.7
C2/c      20    13.05       5.7
P21       20    11.82       6.6
P21       20    11.83       6.6
P-1       20    12.55       9.2
P-1       20    12.55       9.2
P-1       20    13.10       9.4

The lowest of them:
P21; a 5.338, b 4.032, c 12.605, α 90.0, β 95.8, γ 90.0
Hf 2a 0.271 0.246 0.589
Mo 2a 0.828 0.251 0.837
F 2a 0.172 0.251 0.172
F 2a 0.718 0.249 0.358
F 2a 0.423 0.757 0.076
F 2a 0.440 0.770 0.290
F 2a 0.104 0.245 0.936
F 2a 0.403 0.502 0.467
F 2a 0.081 0.987 0.466
F 2a 0.053 0.234 0.715
Hf has 8 F at 2.04–2.18 Å; Mo has 6 F at 1.81–2.05 Å.

The lowest states of the two searches for HfMoF7, in the potential:
group  atoms  Å³/atom  meV/atom
C2/c      18    12.97       0.0
C2/c      18    12.97       0.0
C2/c      18    13.11       6.2
C2/c      18    13.11       6.2
P21       18    13.17      13.5
P21       18    13.17      13.5
P21/c     36    13.59      13.5
Cc        18    13.73      14.5
Cc        18    13.73      14.5
P-1       18    13.10      15.2
P-1       18    13.10      15.2
Pc        18    13.29      17.3

The lowest of them:
C2/c; a 16.410, b 5.532, c 5.326, α 90.0, β 105.0, γ 90.0
Hf 4e 0.000 0.213 0.750
Mo 4c 0.750 0.250 0.500
F 8f 0.562 0.575 0.472
F 4b 0.000 0.500 0.000
F 8f 0.624 0.172 0.379
F 8f 0.729 0.572 0.311
Hf has 8 F at 2.07–2.14 Å; Mo has 6 F at 2.03–2.05 Å.

The lowest states of the two searches for HfMoF6, in the potential:
group  atoms  Å³/atom  meV/atom
I4/m      16    14.03       0.0
C2/m      16    14.03       0.0
P-1       16    13.23       0.7
P-1       16    13.23       0.7
P-1       32    13.65       4.3
P-1       16    13.20       4.6
P-1       16    13.20       4.6
P-1       16    13.34       4.8
C2/m      16    13.35       4.8
Ama2      32    13.84       5.4
C2/m      16    13.90       6.2
C2        16    13.25       6.5

The lowest of them:
I4/m; a 7.880, b 7.880, c 7.230, α 90.0, β 90.0, γ 90.0
Hf 4d 0.500 0.000 0.250
Mo 4e 0.000 0.000 0.356
F 16i 0.247 0.554 0.816
F 8h 0.858 0.469 0.500
Hf has 8 F at 2.05–2.14 Å; Mo has 4 F at 2.06 Å; Mo–Mo contacts of 2.08 Å.

The lowest states of the two searches for HfF4, in the potential:
group  atoms  Å³/atom  meV/atom
P21/c     20    11.64       0.0
P21/c     20    11.63       0.0
Pbca      40    11.61       6.0
Pbca      40    11.62       6.0
P21/c     20    11.68       7.4
P21/c     20    11.67       7.4
Pna21     20    11.68      11.0
Pna21     20    11.67      11.0
P2/c      10    11.78      13.2
P2/c      10    11.78      13.2
C2221     10    11.46      15.2
C2221     10    11.46      15.2

The lowest of them:
P21/c; a 5.535, b 5.546, c 7.893, α 90.0, β 106.1, γ 90.0
Hf 4e 0.288 0.333 0.329
F 4e 0.641 0.342 0.522
F 4e 0.505 0.539 0.208
F 4e 0.981 0.542 0.234
F 4e 0.186 0.241 0.548
Hf has 8 F at 2.03–2.17 Å.

The lowest states of the two searches for MoF6, in the potential:
group  atoms  Å³/atom  meV/atom
R-3        7    13.66       0.0
R-3        7    13.66       0.0
Pnma      28    13.72       0.3
Pnma      28    13.72       0.3
C2/m      21    13.72       0.7
C2/m      21    13.72       0.7
P1        28    13.74       0.9
P-1       14    13.75       1.0
P-1       14    13.75       1.0
P2/m      28    13.75       1.0
P21/c     28    13.75       1.1
P-1       28    13.76       1.2

The lowest of them:
R-3; a 4.942, b 4.942, c 13.567, α 90.0, β 90.0, γ 120.0
Mo 3a 0.000 0.000 0.000
F 18f 0.002 0.301 0.077
Mo has 6 F at 1.82 Å.

The lowest states of the two searches for MoF4, in the potential:
group    atoms  Å³/atom  meV/atom
P212121     20    13.38       0.0
P212121     20    13.38       0.0
P41212      20    13.64       0.9
P41212      20    13.64       0.9
P21/c       20    13.31       9.4
P21/c       20    13.31       9.4
C2          10    13.44       9.9
C2          10    13.43       9.9
P-1         20    13.40      11.9
P-1         20    13.40      11.9
Cmcm        10    12.95      13.5
Cmcm        10    12.95      13.5

The lowest of them:
P212121; a 5.137, b 5.564, c 9.360, α 90.0, β 90.0, γ 90.0
Mo 4a 0.326 0.389 0.128
F 4a 0.345 0.839 0.487
F 4a 0.460 0.617 0.746
F 4a 0.265 0.356 0.516
F 4a 0.523 0.603 0.266
Mo has 6 F at 1.83–2.03 Å.
